# A search for the whole electrode reaction for S1: K4CrIr2O8

Its self-consistent runs, the preliminary ones and those for corrections included. Energies and band edges depend on the cutoff and k-points, and different programs and functionals share no zero
| Program | Functional | Cutoff (eV) | Cell | Å³/atom | k-points | Energy (eV) | Pressure (GPa) | Largest force (eV/Å) |
| --- | --- | --- | --- | --- | --- | --- | --- | --- |
| VASP | r2scan+rvv10 (spin) | 500 | K8Cr4O16 | 16.925 | 6 | −284.39742 |  | 0.3040 |
| VASP | r2scan+rvv10 | 600 | K8Cr4O16 | 15.991 | 5 | −284.65547 | 0.025 | 0.0145 |
| VASP | r2scan+rvv10 | 600 | K8Cr4O16 | 15.991 | 16 | −284.65645 | −0.056 | 0.0129 |
| VASP | r2scan+rvv10 (spin) | 500 | K3Ir1O4 | 17.762 | 9 | −111.51747 |  | 0.1049 |
| VASP | r2scan+rvv10 (spin) | 600 | K3Ir1O4 | 17.081 | 9 | −111.55296 | −0.027 | 0.0016 |
| VASP | r2scan+rvv10 (spin) | 600 | K3Ir1O4 | 17.081 | 30 | −111.55493 | −0.023 | 0.0044 |
| VASP | r2scan+rvv10 | 500 | K3Ir1O4 | 17.081 | 13 | −110.87739 |  | 0.0024 |
| VASP | r2scan+rvv10 (spin) | 500 | K3Ir1O4 | 17.081 | 13 | −111.54655 |  | 0.0046 |
| VASP | r2scan+rvv10 (spin) | 500 | K6Ir2O8 | 17.081 | 10 | −223.08209 |  | 0.0076 |
| VASP | r2scan+rvv10 (spin) | 500 | K6Ir2O8 | 17.081 | 12 | −223.08597 |  | 0.0057 |
| VASP | r2scan+rvv10 (spin) | 600 | K3Ir1O4 | 17.081 | 27 | −111.55494 | −0.024 | 0.0047 |
| VASP | r2scan+rvv10 (spin) | 500 | K12Ir12O36 | 14.113 | 4 | −1012.69524 |  | 0.1643 |
| VASP | r2scan+rvv10 | 600 | K12Ir12O36 | 13.895 | 4 | −1012.74924 | 0.063 | 0.0134 |
| VASP | r2scan+rvv10 (spin) | 500 | K12Ir12O36 | 13.895 | 4 | −1012.67920 |  | 0.0216 |
| VASP | r2scan+rvv10 | 500 | K12Ir12O36 | 13.895 | 4 | −1012.67104 |  | 0.0244 |
| VASP | r2scan+rvv10 (spin) | 500 | K12Ir12O36 | 13.895 | 4 | −1012.76853 |  | 0.0972 |
| VASP | r2scan+rvv10 (spin) | 500 | K12Ir12O36 | 13.895 | 6 | −1012.66941 |  | 0.0261 |
| VASP | r2scan+rvv10 (spin) | 600 | K12Ir12O36 | 13.895 | 8 | −1012.74158 | 0.069 | 0.0204 |
| VASP | r2scan+rvv10 (spin) | 600 | K12Ir12O36 | 13.895 | 8 | −1012.83064 | 0.308 | 0.1227 |
| VASP | r2scan+rvv10 (spin) | 500 | K6Ir4O12 | 16.124 | 6 | −357.27965 |  | 0.1841 |
| VASP | r2scan+rvv10 (spin) | 600 | K6Ir4O12 | 15.927 | 6 | −357.45342 | 0.028 | 0.0346 |
| VASP | r2scan+rvv10 (spin) | 600 | K6Ir4O12 | 15.927 | 26 | −357.44419 | 0.036 | 0.0429 |
| VASP | r2scan+rvv10 | 500 | K6Ir4O12 | 15.927 | 12 | −357.31578 |  | 0.4337 |
| VASP | r2scan+rvv10 (spin) | 500 | K6Ir4O12 | 15.927 | 12 | −357.42645 |  | 0.0606 |
| VASP | r2scan+rvv10 (spin) | 500 | K6Ir4O12 | 15.927 | 12 | −357.40667 |  | 0.3089 |
| VASP | r2scan+rvv10 (spin) | 500 | K6Ir4O12 | 15.927 | 12 | −357.42641 |  | 0.0511 |
| VASP | r2scan+rvv10 (spin) | 500 | K6Ir4O12 | 15.927 | 12 | −357.42639 |  | 0.0505 |
| VASP | r2scan+rvv10 (spin) | 500 | K6Ir4O12 | 15.927 | 12 | −357.42638 |  | 0.0479 |
| VASP | r2scan+rvv10 (spin) | 600 | K6Ir4O12 | 15.958 | 6 | −357.47469 | −0.003 | 0.0134 |
| VASP | r2scan+rvv10 (spin) | 600 | K6Ir4O12 | 15.958 | 15 | −357.47492 | 0.025 | 0.0122 |
| VASP | r2scan+rvv10 (spin) | 500 | Li12Ir8 | 14.934 | 4 | −474.74447 |  | 0.1928 |
| VASP | r2scan+rvv10 | 600 | Li12Ir8 | 14.649 | 6 | −474.98555 | −0.052 | 0.0021 |
| VASP | r2scan+rvv10 (spin) | 500 | Li12Ir8 | 14.649 | 10 | −474.83951 |  | 0.0158 |
| VASP | r2scan+rvv10 | 500 | Li12Ir8 | 14.649 | 10 | −474.83951 |  | 0.0166 |
| VASP | r2scan+rvv10 | 600 | Li12Ir8 | 14.649 | 19 | −474.92263 | −0.183 | 0.0145 |
| VASP | r2scan+rvv10 (spin) | 500 | Li2O1 | 7.961 | 16 | −19.90133 |  | 0.0000 |
| VASP | r2scan+rvv10 | 600 | Li2O1 | 7.968 | 10 | −19.90801 | 0.002 | 0.0000 |
| VASP | r2scan+rvv10 | 600 | Li2O1 | 7.968 | 35 | −19.90823 | 0.003 | 0.0000 |
| VASP | r2scan+rvv10 (spin) | 500 | Cr1 | 11.287 | 29 | −16.23287 |  | 0.0000 |
| VASP | r2scan+rvv10 | 600 | Cr1 | 11.220 | 72 | −16.24287 | 0.276 | 0.0000 |
| VASP | r2scan+rvv10 (spin) | 500 | Cr1 | 11.220 | 145 | −16.23007 |  | 0.0000 |
| VASP | r2scan+rvv10 | 500 | Cr1 | 11.220 | 145 | −16.23007 |  | 0.0000 |
| VASP | r2scan+rvv10 (spin) | 500 | Cr2 | 11.220 | 85 | −32.76103 |  | 0.0000 |
| VASP | r2scan+rvv10 (spin) | 500 | Cr2 | 11.220 | 333 | −32.45918 |  | 0.0000 |
| VASP | r2scan+rvv10 (spin) | 500 | Cr4 | 11.220 | 45 | −64.91827 |  | 0.0000 |
| VASP | r2scan+rvv10 (spin) | 500 | Cr4 | 11.220 | 115 | −64.92089 |  | 0.0012 |
| VASP | r2scan+rvv10 (spin) | 500 | Cr1 | 12.804 | 120 | −16.06865 |  | 0.0000 |
| VASP | r2scan+rvv10 (spin) | 500 | Cr2 | 12.804 | 70 | −32.92302 |  | 0.0000 |
| VASP | r2scan+rvv10 (spin) | 500 | Cr1 | 12.804 | 125 | −16.07335 |  | 0.0000 |
| VASP | r2scan+rvv10 (spin) | 600 | Cr2 | 12.816 | 44 | −32.94924 | −0.128 | 0.0000 |
| VASP | r2scan+rvv10 (spin) | 600 | Cr2 | 12.816 | 168 | −32.94985 | −0.246 | 0.0000 |
| VASP | r2scan+rvv10 (spin) | 500 | Cr1 | 12.816 | 120 | −16.06648 |  | 0.0000 |
| VASP | r2scan+rvv10 (spin) | 500 | Cr2 | 12.816 | 70 | −32.92280 |  | 0.0000 |
| VASP | r2scan+rvv10 (spin) | 500 | Cr1 | 12.816 | 125 | −16.07104 |  | 0.0000 |
| VASP | r2scan+rvv10 (spin) | 500 | Cr2 | 12.816 | 333 | −32.14677 |  | 0.0000 |
| VASP | r2scan+rvv10 (spin) | 500 | Cr1 | 12.816 | 145 | −16.07359 |  | 0.0000 |
| VASP | r2scan+rvv10 (spin) | 500 | K1 | 78.046 | 8 | −8.09404 |  | 0.0000 |
| VASP | r2scan+rvv10 (spin) | 600 | K1 | 75.119 | 16 | −8.14689 | 0.005 | 0.0000 |
| VASP | r2scan+rvv10 (spin) | 600 | K1 | 75.105 | 16 | −8.14689 | 0.002 | 0.0000 |
| VASP | r2scan+rvv10 | 600 | K1 | 75.119 | 56 | −8.15328 | −0.009 | 0.0000 |
